# Tests for magnetic moments: Li2Cr2AsBr5

The nominal charges in Li2Cr2AsBr5 are Li +1, Cr +3, As -3 and Br -1.

Our DFT code, spin-polarised r²SCAN+U with U in eV of Cr 3.53, polymorph F2 (state F2-1), seeded moments: free atoms (some lines and columns)
Crystal: 20 atoms, lattice volume = 475.522 Å³
Starting moments: Σ|m| = 12 μB on 4 of 20 sites
SCF iter   1: F=-51503.112266 eV  dr2=5.60e2  M=11.386 μB ∫|m|=15.609 μB
SCF iter   2: F=-51977.409542 eV  dr2=6.20e1  M=13.000 μB ∫|m|=16.383 μB
SCF iter   9: F=-52026.652419 eV  dr2=1.54e-1  M=16.000 μB ∫|m|=17.774 μB
SCF iter  17: F=-52026.723458 eV  dr2=1.37e-5  M=16.000 μB ∫|m|=17.766 μB
SCF converged after 17 iterations
Magnetization: 16.0000 μB (92.0000 up, 76.0000 down)
Absolute magnetization: 17.7629 μB (∫|ρ↑−ρ↓|, with the PAW one-centre terms)
E sigma→0 (E₀):  -52026.723458 eV

Our DFT code, spin-polarised r²SCAN+U with U in eV of Cr 3.53, polymorph F2 (state F2-1), seeded moments: nominal charges (some lines and columns)
Crystal: 20 atoms, lattice volume = 475.522 Å³
Starting moments: Σ|m| = 11.4 μB on 4 of 20 sites
SCF iter   1: dr2=3.53e2  M=12.297 μB ∫|m|=15.314 μB
SCF iter   2: dr2=8.49e1  M=12.000 μB ∫|m|=14.034 μB
SCF iter  12: F=-52026.335849 eV  dr2=2.30e-1  M=16.000 μB ∫|m|=17.223 μB
SCF iter  23: F=-52026.723459 eV  dr2=8.11e-6  M=16.000 μB ∫|m|=17.766 μB
SCF converged after 23 iterations
Magnetization: 16.0000 μB (92.0000 up, 76.0000 down)
Absolute magnetization: 17.7631 μB (∫|ρ↑−ρ↓|, with the PAW one-centre terms)
E sigma→0 (E₀):  -52026.723459 eV

Our DFT code, spin-polarised r²SCAN+U with U in eV of Cr 3.53, polymorph F2 (state F2-1), seeded moments: last state (some lines and columns)
Crystal: 20 atoms, lattice volume = 475.522 Å³
Starting moments: Σ|m| = 16.4 μB on 6 of 20 sites
SCF iter   1: dr2=2.89e2  M=15.012 μB ∫|m|=19.504 μB
SCF iter   2: dr2=6.88e1  M=13.454 μB ∫|m|=18.204 μB
SCF iter   9: dr2=1.79e-2  M=16.000 μB ∫|m|=17.787 μB
SCF iter  16: F=-52026.723460 eV  dr2=2.20e-6  M=16.000 μB ∫|m|=17.765 μB
SCF converged after 16 iterations
Magnetization: 16.0000 μB (92.0000 up, 76.0000 down)
Absolute magnetization: 17.7617 μB (∫|ρ↑−ρ↓|, with the PAW one-centre terms)
E sigma→0 (E₀):  -52026.723460 eV

Our DFT code, spin-polarised r²SCAN+U with U in eV of Cr 3.51, polymorph S15, seeded moments: free atoms (some lines and columns)
Crystal: 20 atoms, lattice volume = 483.876 Å³
Starting moments: Σ|m| = 12 μB on 4 of 20 sites
SCF iter   1: F=-51549.576516 eV  dr2=5.11e2  M=11.864 μB ∫|m|=15.968 μB
SCF iter   2: F=-51981.137150 eV  dr2=5.64e1  M=13.000 μB ∫|m|=16.751 μB
SCF iter   7: F=-52026.813705 eV  dr2=5.48e-2  M=16.000 μB ∫|m|=17.814 μB
SCF iter  13: F=-52026.832242 eV  dr2=1.44e-5  M=16.000 μB ∫|m|=17.755 μB
SCF converged after 13 iterations
Magnetization: 16.0000 μB (92.0000 up, 76.0000 down)
Absolute magnetization: 17.7526 μB (∫|ρ↑−ρ↓|, with the PAW one-centre terms)
E sigma→0 (E₀):  -52026.832242 eV

Our DFT code, spin-polarised r²SCAN+U with U in eV of Cr 3.51, polymorph S15, seeded moments: nominal charges (some lines and columns)
Crystal: 20 atoms, lattice volume = 483.876 Å³
Starting moments: Σ|m| = 11.4 μB on 4 of 20 sites
SCF iter   1: dr2=3.14e2  M=12.694 μB ∫|m|=15.721 μB
SCF iter   2: dr2=7.49e1  M=12.000 μB ∫|m|=14.296 μB
SCF iter  11: F=-52026.449169 eV  dr2=2.15e-1  M=16.000 μB ∫|m|=17.129 μB
SCF iter  20: F=-52026.832245 eV  dr2=4.01e-6  M=16.000 μB ∫|m|=17.756 μB
SCF converged after 20 iterations
Magnetization: 16.0000 μB (92.0000 up, 76.0000 down)
Absolute magnetization: 17.7538 μB (∫|ρ↑−ρ↓|, with the PAW one-centre terms)
E sigma→0 (E₀):  -52026.832245 eV

Our DFT code, spin-polarised r²SCAN+U with U in eV of Cr 3.51, polymorph S15, seeded moments: last state (some lines and columns)
Crystal: 20 atoms, lattice volume = 483.876 Å³
Starting moments: Σ|m| = 16.45 μB on 6 of 20 sites
SCF iter   1: dr2=2.63e2  M=14.645 μB ∫|m|=19.713 μB
SCF iter   2: dr2=5.51e1  M=13.464 μB ∫|m|=18.357 μB
SCF iter   8: dr2=2.81e-2  M=16.000 μB ∫|m|=17.808 μB
SCF iter  15: F=-52026.832244 eV  dr2=5.62e-6  M=16.000 μB ∫|m|=17.754 μB
SCF converged after 15 iterations
Magnetization: 16.0000 μB (92.0000 up, 76.0000 down)
Absolute magnetization: 17.7519 μB (∫|ρ↑−ρ↓|, with the PAW one-centre terms)
E sigma→0 (E₀):  -52026.832244 eV

Our DFT code, spin-polarised r²SCAN+U with U in eV of Cr 3.58, polymorph S9, seeded moments: free atoms (some lines and columns)
Crystal: 20 atoms, lattice volume = 482.734 Å³
Starting moments: Σ|m| = 12 μB on 4 of 20 sites
SCF iter   1: F=-48703.709663 eV  dr2=3.47e3  M=8.436 μB ∫|m|=10.512 μB
SCF iter   2: F=-51893.607751 eV  dr2=1.74e2  M=12.000 μB ∫|m|=13.721 μB
SCF iter   9: F=-52026.701251 eV  dr2=1.35e-1  M=16.000 μB ∫|m|=17.992 μB
SCF iter  16: F=-52026.792730 eV  dr2=1.98e-5  M=16.000 μB ∫|m|=17.834 μB
SCF converged after 16 iterations
Magnetization: 16.0000 μB (92.0000 up, 76.0000 down)
Absolute magnetization: 17.8342 μB (∫|ρ↑−ρ↓|, with the PAW one-centre terms)
E sigma→0 (E₀):  -52026.792730 eV

Our DFT code, spin-polarised r²SCAN+U with U in eV of Cr 3.58, polymorph S9, seeded moments: nominal charges (some lines and columns)
Crystal: 20 atoms, lattice volume = 482.734 Å³
Starting moments: Σ|m| = 11.4 μB on 4 of 20 sites
SCF iter   1: dr2=3.34e3  M=7.785 μB ∫|m|=8.797 μB
SCF iter   2: dr2=5.19e3  M=7.428 μB ∫|m|=7.787 μB
SCF iter  14: F=-52025.930104 eV  dr2=1.19e0  M=16.000 μB ∫|m|=17.641 μB
SCF iter  26: F=-52026.792735 eV  dr2=1.07e-5  M=16.000 μB ∫|m|=17.836 μB
SCF converged after 26 iterations
Magnetization: 16.0000 μB (92.0000 up, 76.0000 down)
Absolute magnetization: 17.8357 μB (∫|ρ↑−ρ↓|, with the PAW one-centre terms)
E sigma→0 (E₀):  -52026.792735 eV

Our DFT code, spin-polarised r²SCAN+U with U in eV of Cr 3.58, polymorph S9, seeded moments: last state (some lines and columns)
Crystal: 20 atoms, lattice volume = 482.734 Å³
Starting moments: Σ|m| = 16.6 μB on 6 of 20 sites
SCF iter   1: dr2=3.46e3  M=8.719 μB ∫|m|=10.669 μB
SCF iter   2: dr2=1.54e2  M=12.568 μB ∫|m|=15.456 μB
SCF iter  11: F=-52026.612155 eV  dr2=2.79e-1  M=16.000 μB ∫|m|=17.901 μB
SCF iter  21: F=-52026.792733 eV  dr2=1.71e-5  M=16.000 μB ∫|m|=17.835 μB
SCF converged after 21 iterations
Magnetization: 16.0000 μB (92.0000 up, 76.0000 down)
Absolute magnetization: 17.8351 μB (∫|ρ↑−ρ↓|, with the PAW one-centre terms)
E sigma→0 (E₀):  -52026.792733 eV

Our DFT code, spin-polarised r²SCAN+U with U in eV of Cr 3.57, polymorph F1 (state F1-1), seeded moments: free atoms (some lines and columns)
Crystal: 20 atoms, lattice volume = 476.943 Å³
Starting moments: Σ|m| = 12 μB on 4 of 20 sites
SCF iter   1: F=-48726.573503 eV  dr2=3.44e3  M=8.405 μB ∫|m|=10.486 μB
SCF iter   2: F=-51887.430493 eV  dr2=1.81e2  M=12.000 μB ∫|m|=13.676 μB
SCF iter   9: F=-52026.638753 eV  dr2=1.98e-1  M=16.000 μB ∫|m|=17.982 μB
SCF iter  17: F=-52026.770566 eV  dr2=1.59e-5  M=16.000 μB ∫|m|=17.839 μB
SCF converged after 17 iterations
Magnetization: 16.0000 μB (92.0000 up, 76.0000 down)
Absolute magnetization: 17.8384 μB (∫|ρ↑−ρ↓|, with the PAW one-centre terms)
E sigma→0 (E₀):  -52026.770566 eV

Our DFT code, spin-polarised r²SCAN+U with U in eV of Cr 3.57, polymorph F1 (state F1-1), seeded moments: nominal charges (some lines and columns)
Crystal: 20 atoms, lattice volume = 476.943 Å³
Starting moments: Σ|m| = 11.4 μB on 4 of 20 sites
SCF iter   1: dr2=3.32e3  M=7.758 μB ∫|m|=8.860 μB
SCF iter   2: dr2=2.08e2  M=12.000 μB ∫|m|=12.569 μB
SCF iter  11: F=-52026.322896 eV  dr2=3.25e-1  M=16.000 μB ∫|m|=17.156 μB
SCF iter  20: F=-52026.770566 eV  dr2=1.34e-5  M=16.000 μB ∫|m|=17.839 μB
SCF converged after 20 iterations
Magnetization: 16.0000 μB (92.0000 up, 76.0000 down)
Absolute magnetization: 17.8390 μB (∫|ρ↑−ρ↓|, with the PAW one-centre terms)
E sigma→0 (E₀):  -52026.770566 eV

Our DFT code, spin-polarised r²SCAN+U with U in eV of Cr 3.57, polymorph F1 (state F1-1), seeded moments: last state (some lines and columns)
Crystal: 20 atoms, lattice volume = 476.943 Å³
Starting moments: Σ|m| = 16.56 μB on 6 of 20 sites
SCF iter   1: dr2=3.42e3  M=8.632 μB ∫|m|=10.746 μB
SCF iter   2: dr2=1.56e2  M=12.241 μB ∫|m|=15.000 μB
SCF iter  12: F=-52026.002596 eV  dr2=1.11e0  M=16.000 μB ∫|m|=17.917 μB
SCF iter  23: F=-52026.770565 eV  dr2=1.48e-5  M=16.000 μB ∫|m|=17.838 μB
SCF converged after 23 iterations
Magnetization: 16.0000 μB (92.0000 up, 76.0000 down)
Absolute magnetization: 17.8379 μB (∫|ρ↑−ρ↓|, with the PAW one-centre terms)
E sigma→0 (E₀):  -52026.770565 eV

Our DFT code, spin-polarised r²SCAN+U with U in eV of Cr 3.54, polymorph F3 (state F3-1), seeded moments: free atoms (some lines and columns)
Crystal: 20 atoms, lattice volume = 477.748 Å³
Starting moments: Σ|m| = 12 μB on 4 of 20 sites
SCF iter   1: F=-49460.333522 eV  dr2=2.67e3  M=7.444 μB ∫|m|=8.930 μB
SCF iter   2: F=-51856.524355 eV  dr2=2.18e2  M=12.000 μB ∫|m|=12.938 μB
SCF iter   9: F=-52026.457372 eV  dr2=3.78e-1  M=16.000 μB ∫|m|=17.888 μB
SCF iter  17: F=-52026.709367 eV  dr2=1.90e-5  M=16.000 μB ∫|m|=17.766 μB
SCF converged after 17 iterations
Magnetization: 16.0000 μB (92.0000 up, 76.0000 down)
Absolute magnetization: 17.7630 μB (∫|ρ↑−ρ↓|, with the PAW one-centre terms)
E sigma→0 (E₀):  -52026.709367 eV

Our DFT code, spin-polarised r²SCAN+U with U in eV of Cr 3.54, polymorph F3 (state F3-1), seeded moments: nominal charges (some lines and columns)
Crystal: 20 atoms, lattice volume = 477.748 Å³
Starting moments: Σ|m| = 11.4 μB on 4 of 20 sites
SCF iter   1: dr2=2.49e3  M=7.075 μB ∫|m|=8.012 μB
SCF iter   2: dr2=1.75e2  M=12.000 μB ∫|m|=13.018 μB
SCF iter  14: F=-52026.105295 eV  dr2=9.96e-1  M=16.000 μB ∫|m|=17.694 μB
SCF iter  27: F=-52026.709368 eV  dr2=1.77e-5  M=16.000 μB ∫|m|=17.765 μB
SCF converged after 27 iterations
Magnetization: 16.0000 μB (92.0000 up, 76.0000 down)
Absolute magnetization: 17.7623 μB (∫|ρ↑−ρ↓|, with the PAW one-centre terms)
E sigma→0 (E₀):  -52026.709368 eV

Our DFT code, spin-polarised r²SCAN+U with U in eV of Cr 3.54, polymorph F3 (state F3-1), seeded moments: last state (some lines and columns)
Crystal: 20 atoms, lattice volume = 477.748 Å³
Starting moments: Σ|m| = 16.44 μB on 6 of 20 sites
SCF iter   1: dr2=2.07e3  M=10.022 μB ∫|m|=11.910 μB
SCF iter   2: dr2=1.31e2  M=12.000 μB ∫|m|=14.257 μB
SCF iter   8: dr2=3.92e-2  M=16.000 μB ∫|m|=17.799 μB
SCF iter  14: F=-52026.709369 eV  dr2=1.58e-5  M=16.000 μB ∫|m|=17.765 μB
SCF converged after 14 iterations
Magnetization: 16.0000 μB (92.0000 up, 76.0000 down)
Absolute magnetization: 17.7621 μB (∫|ρ↑−ρ↓|, with the PAW one-centre terms)
E sigma→0 (E₀):  -52026.709369 eV

Our DFT code, spin-polarised r²SCAN+U with U in eV of Cr 4.1, polymorph S11, seeded moments: free atoms (some lines and columns)
Crystal: 60 atoms, lattice volume = 1386.744 Å³
Starting moments: Σ|m| = 36.46 μB on 14 of 60 sites
SCF iter   1: F=-146880.708354 eV  dr2=9.62e3  M=24.641 μB ∫|m|=31.603 μB
SCF iter   2: F=-155496.932187 eV  dr2=7.34e2  M=36.000 μB ∫|m|=37.281 μB
SCF iter   9: F=-156075.737462 eV  dr2=1.45e0  M=46.000 μB ∫|m|=54.995 μB
SCF iter  16: F=-156077.158224 eV  dr2=1.25e-5  M=46.000 μB ∫|m|=53.480 μB
SCF converged after 16 iterations
Magnetization: 46.0000 μB (275.0000 up, 229.0000 down)
Absolute magnetization: 53.4610 μB (∫|ρ↑−ρ↓|, with the PAW one-centre terms)
E sigma→0 (E₀):  -156077.156417 eV

Our DFT code, spin-polarised r²SCAN+U with U in eV of Cr 4.1, polymorph S11, seeded moments: nominal charges (some lines and columns)
Crystal: 60 atoms, lattice volume = 1386.744 Å³
Starting moments: Σ|m| = 34.66 μB on 14 of 60 sites
SCF iter   1: dr2=9.37e3  M=22.922 μB ∫|m|=27.296 μB
SCF iter   2: dr2=5.44e2  M=36.000 μB ∫|m|=37.963 μB
SCF iter   8: dr2=1.79e1  M=45.609 μB ∫|m|=49.438 μB
SCF iter  15: F=-156077.158230 eV  dr2=6.66e-6  M=46.000 μB ∫|m|=53.481 μB
SCF converged after 15 iterations
Magnetization: 46.0000 μB (275.0000 up, 229.0000 down)
Absolute magnetization: 53.4615 μB (∫|ρ↑−ρ↓|, with the PAW one-centre terms)
E sigma→0 (E₀):  -156077.156416 eV

Our DFT code, spin-polarised r²SCAN+U with U in eV of Cr 4.1, polymorph S11, seeded moments: last state (some lines and columns)
Crystal: 60 atoms, lattice volume = 1386.744 Å³
Starting moments: Σ|m| = 47.53 μB on 14 of 60 sites
SCF iter   1: dr2=9.65e3  M=25.208 μB ∫|m|=32.562 μB
SCF iter   2: dr2=5.62e2  M=36.000 μB ∫|m|=40.082 μB
SCF iter   8: dr2=3.26e0  M=46.000 μB ∫|m|=53.774 μB
SCF iter  14: F=-156077.158228 eV  dr2=8.54e-6  M=46.000 μB ∫|m|=53.482 μB
SCF converged after 14 iterations
Magnetization: 46.0000 μB (275.0000 up, 229.0000 down)
Absolute magnetization: 53.4625 μB (∫|ρ↑−ρ↓|, with the PAW one-centre terms)
E sigma→0 (E₀):  -156077.156394 eV

Our DFT code, spin-polarised r²SCAN+U with U in eV of Cr 3.51, polymorph S12, seeded moments: free atoms (some lines and columns)
Crystal: 20 atoms, lattice volume = 479.480 Å³
Starting moments: Σ|m| = 12 μB on 4 of 20 sites
SCF iter   1: F=-51497.572085 eV  dr2=5.66e2  M=11.724 μB ∫|m|=15.573 μB
SCF iter   2: F=-51965.772598 eV  dr2=7.50e1  M=13.000 μB ∫|m|=15.543 μB
SCF iter  10: F=-52026.727275 eV  dr2=1.31e-1  M=16.000 μB ∫|m|=17.754 μB
SCF iter  19: F=-52026.793225 eV  dr2=4.86e-6  M=16.000 μB ∫|m|=17.744 μB
SCF converged after 19 iterations
Magnetization: 16.0000 μB (92.0000 up, 76.0000 down)
Absolute magnetization: 17.7416 μB (∫|ρ↑−ρ↓|, with the PAW one-centre terms)
E sigma→0 (E₀):  -52026.793225 eV

Our DFT code, spin-polarised r²SCAN+U with U in eV of Cr 3.51, polymorph S12, seeded moments: nominal charges (some lines and columns)
Crystal: 20 atoms, lattice volume = 479.480 Å³
Starting moments: Σ|m| = 11.4 μB on 4 of 20 sites
SCF iter   1: dr2=3.60e2  M=12.616 μB ∫|m|=15.106 μB
SCF iter   2: dr2=8.16e1  M=12.000 μB ∫|m|=14.024 μB
SCF iter  11: F=-52026.411128 eV  dr2=2.25e-1  M=16.000 μB ∫|m|=17.112 μB
SCF iter  20: F=-52026.793220 eV  dr2=1.53e-5  M=16.000 μB ∫|m|=17.745 μB
SCF converged after 20 iterations
Magnetization: 16.0000 μB (92.0000 up, 76.0000 down)
Absolute magnetization: 17.7424 μB (∫|ρ↑−ρ↓|, with the PAW one-centre terms)
E sigma→0 (E₀):  -52026.793220 eV

Our DFT code, spin-polarised r²SCAN+U with U in eV of Cr 3.51, polymorph S12, seeded moments: last state (some lines and columns)
Crystal: 20 atoms, lattice volume = 479.480 Å³
Starting moments: Σ|m| = 16.33 μB on 5 of 20 sites
SCF iter   1: dr2=2.75e2  M=15.182 μB ∫|m|=19.284 μB
SCF iter   2: dr2=6.42e1  M=13.486 μB ∫|m|=18.280 μB
SCF iter   8: dr2=1.23e-1  M=16.000 μB ∫|m|=17.807 μB
SCF iter  15: F=-52026.793223 eV  dr2=9.07e-6  M=16.000 μB ∫|m|=17.745 μB
SCF converged after 15 iterations
Magnetization: 16.0000 μB (92.0000 up, 76.0000 down)
Absolute magnetization: 17.7421 μB (∫|ρ↑−ρ↓|, with the PAW one-centre terms)
E sigma→0 (E₀):  -52026.793223 eV

Our DFT code, spin-polarised r²SCAN+U with U in eV of Cr 3.52, polymorph S13, seeded moments: free atoms (some lines and columns)
Crystal: 20 atoms, lattice volume = 480.141 Å³
Starting moments: Σ|m| = 12 μB on 4 of 20 sites
SCF iter   1: F=-49268.996170 eV  dr2=2.87e3  M=7.938 μB ∫|m|=9.771 μB
SCF iter   2: F=-51816.005719 eV  dr2=2.68e2  M=12.000 μB ∫|m|=12.472 μB
SCF iter  10: F=-52026.617340 eV  dr2=2.31e-1  M=16.000 μB ∫|m|=17.818 μB
SCF iter  18: F=-52026.774209 eV  dr2=1.91e-5  M=16.000 μB ∫|m|=17.711 μB
SCF converged after 18 iterations
Magnetization: 16.0000 μB (92.0000 up, 76.0000 down)
Absolute magnetization: 17.7091 μB (∫|ρ↑−ρ↓|, with the PAW one-centre terms)
E sigma→0 (E₀):  -52026.774209 eV

Our DFT code, spin-polarised r²SCAN+U with U in eV of Cr 3.52, polymorph S13, seeded moments: nominal charges (some lines and columns)
Crystal: 20 atoms, lattice volume = 480.141 Å³
Starting moments: Σ|m| = 11.4 μB on 4 of 20 sites
SCF iter   1: dr2=2.59e3  M=8.221 μB ∫|m|=9.341 μB
SCF iter   2: dr2=1.76e2  M=12.000 μB ∫|m|=12.764 μB
SCF iter  14: F=-52025.970421 eV  dr2=1.25e0  M=16.000 μB ∫|m|=17.807 μB
SCF iter  27: F=-52026.774210 eV  dr2=3.98e-6  M=16.000 μB ∫|m|=17.712 μB
SCF converged after 27 iterations
Magnetization: 16.0000 μB (92.0000 up, 76.0000 down)
Absolute magnetization: 17.7098 μB (∫|ρ↑−ρ↓|, with the PAW one-centre terms)
E sigma→0 (E₀):  -52026.774210 eV

Our DFT code, spin-polarised r²SCAN+U with U in eV of Cr 3.52, polymorph S13, seeded moments: last state (some lines and columns)
Crystal: 20 atoms, lattice volume = 480.141 Å³
Starting moments: Σ|m| = 16.47 μB on 6 of 20 sites
SCF iter   1: dr2=2.24e3  M=10.668 μB ∫|m|=12.144 μB
SCF iter   2: dr2=1.34e2  M=12.013 μB ∫|m|=14.773 μB
SCF iter  12: F=-52025.875013 eV  dr2=1.35e0  M=16.000 μB ∫|m|=17.709 μB
SCF iter  23: F=-52026.774211 eV  dr2=1.02e-5  M=16.000 μB ∫|m|=17.711 μB
SCF converged after 23 iterations
Magnetization: 16.0000 μB (92.0000 up, 76.0000 down)
Absolute magnetization: 17.7087 μB (∫|ρ↑−ρ↓|, with the PAW one-centre terms)
E sigma→0 (E₀):  -52026.774211 eV

Our DFT code, spin-polarised r²SCAN+U with U in eV of Cr 3.57, polymorph S7, seeded moments: free atoms (some lines and columns)
Crystal: 20 atoms, lattice volume = 483.566 Å³
Starting moments: Σ|m| = 12 μB on 4 of 20 sites
SCF iter   1: F=-48697.294733 eV  dr2=3.47e3  M=8.427 μB ∫|m|=10.485 μB
SCF iter   2: F=-51893.455280 eV  dr2=1.74e2  M=12.000 μB ∫|m|=13.704 μB
SCF iter   9: F=-52026.707388 eV  dr2=1.50e-1  M=16.000 μB ∫|m|=17.989 μB
SCF iter  17: F=-52026.810033 eV  dr2=9.11e-6  M=16.000 μB ∫|m|=17.834 μB
SCF converged after 17 iterations
Magnetization: 16.0000 μB (92.0000 up, 76.0000 down)
Absolute magnetization: 17.8339 μB (∫|ρ↑−ρ↓|, with the PAW one-centre terms)
E sigma→0 (E₀):  -52026.810033 eV

Our DFT code, spin-polarised r²SCAN+U with U in eV of Cr 3.57, polymorph S7, seeded moments: nominal charges (some lines and columns)
Crystal: 20 atoms, lattice volume = 483.566 Å³
Starting moments: Σ|m| = 11.4 μB on 4 of 20 sites
SCF iter   1: dr2=3.35e3  M=7.784 μB ∫|m|=8.801 μB
SCF iter   2: dr2=5.32e3  M=7.251 μB ∫|m|=7.587 μB
SCF iter  14: F=-52024.539903 eV  dr2=2.40e0  M=16.000 μB ∫|m|=17.661 μB
SCF iter  26: F=-52026.810029 eV  dr2=1.51e-5  M=16.000 μB ∫|m|=17.833 μB
SCF converged after 26 iterations
Magnetization: 16.0000 μB (92.0000 up, 76.0000 down)
Absolute magnetization: 17.8328 μB (∫|ρ↑−ρ↓|, with the PAW one-centre terms)
E sigma→0 (E₀):  -52026.810029 eV

Our DFT code, spin-polarised r²SCAN+U with U in eV of Cr 3.57, polymorph S7, seeded moments: last state (some lines and columns)
Crystal: 20 atoms, lattice volume = 483.566 Å³
Starting moments: Σ|m| = 16.6 μB on 6 of 20 sites
SCF iter   1: dr2=3.46e3  M=8.715 μB ∫|m|=10.656 μB
SCF iter   2: dr2=1.54e2  M=12.570 μB ∫|m|=15.426 μB
SCF iter  11: F=-52026.651506 eV  dr2=2.45e-1  M=16.000 μB ∫|m|=17.880 μB
SCF iter  21: F=-52026.810031 eV  dr2=1.63e-5  M=16.000 μB ∫|m|=17.834 μB
SCF converged after 21 iterations
Magnetization: 16.0000 μB (92.0000 up, 76.0000 down)
Absolute magnetization: 17.8337 μB (∫|ρ↑−ρ↓|, with the PAW one-centre terms)
E sigma→0 (E₀):  -52026.810031 eV

Our DFT code, spin-polarised r²SCAN+U with U in eV of Cr 3.71, polymorph S8, seeded moments: free atoms (some lines and columns)
Crystal: 60 atoms, lattice volume = 1387.470 Å³
Starting moments: Σ|m| = 36.46 μB on 14 of 60 sites
SCF iter   1: F=-146856.209819 eV  dr2=9.64e3  M=24.569 μB ∫|m|=31.451 μB
SCF iter   2: F=-155484.070340 eV  dr2=7.52e2  M=36.000 μB ∫|m|=37.011 μB
SCF iter  16: F=-156078.589132 eV  dr2=1.90e-2  M=46.000 μB ∫|m|=53.388 μB
SCF iter  30: F=-156078.614394 eV  dr2=2.13e-5  M=46.000 μB ∫|m|=53.247 μB
SCF converged after 30 iterations
Magnetization: 46.0000 μB (275.0000 up, 229.0000 down)
Absolute magnetization: 53.2280 μB (∫|ρ↑−ρ↓|, with the PAW one-centre terms)
E sigma→0 (E₀):  -156078.610581 eV

Our DFT code, spin-polarised r²SCAN+U with U in eV of Cr 3.71, polymorph S8, seeded moments: nominal charges (some lines and columns)
Crystal: 60 atoms, lattice volume = 1387.470 Å³
Starting moments: Σ|m| = 34.66 μB on 14 of 60 sites
SCF iter   1: dr2=9.43e3  M=22.949 μB ∫|m|=27.470 μB
SCF iter   2: dr2=5.70e2  M=36.000 μB ∫|m|=37.781 μB
SCF iter  16: F=-156078.470947 eV  dr2=2.05e-1  M=46.000 μB ∫|m|=53.592 μB
SCF iter  31: F=-156078.614290 eV  dr2=2.70e-5  M=46.000 μB ∫|m|=53.259 μB
SCF converged after 31 iterations
Magnetization: 46.0000 μB (275.0000 up, 229.0000 down)
Absolute magnetization: 53.2397 μB (∫|ρ↑−ρ↓|, with the PAW one-centre terms)
E sigma→0 (E₀):  -156078.609963 eV

Our DFT code, spin-polarised r²SCAN+U with U in eV of Cr 3.71, polymorph S8, seeded moments: last state (some lines and columns)
Crystal: 60 atoms, lattice volume = 1387.470 Å³
Starting moments: Σ|m| = 49.24 μB on 18 of 60 sites
SCF iter   1: dr2=9.65e3  M=25.157 μB ∫|m|=32.953 μB
SCF iter   2: dr2=5.66e2  M=36.000 μB ∫|m|=39.968 μB
SCF iter  15: F=-156078.560188 eV  dr2=6.08e-2  M=46.000 μB ∫|m|=53.481 μB
SCF iter  28: F=-156078.614351 eV  dr2=2.83e-5  M=46.000 μB ∫|m|=53.256 μB
SCF converged after 28 iterations
Magnetization: 46.0000 μB (275.0000 up, 229.0000 down)
Absolute magnetization: 53.2370 μB (∫|ρ↑−ρ↓|, with the PAW one-centre terms)
E sigma→0 (E₀):  -156078.610205 eV
